# A search for hops corrected by DFT for F2-1: SrMnAg2I8

Its self-consistent runs
| Program | Functional | Cutoff (eV) | Cell | Å³/atom | k-points | Energy (eV) | Pressure (GPa) | Largest force (eV/Å) |
| --- | --- | --- | --- | --- | --- | --- | --- | --- |
| VASP | r2scan+rvv10 (spin, charge -2) | 600 | Ag12Sr5Mn6I48 | 36.474 | 1 | −1629.62913 | 1.290 | 0.4825 |
| VASP | r2scan+rvv10 (spin, charge -2) | 600 | Ag12Sr5Mn6I48 | 36.474 | 1 | −1629.80616 | 1.151 | 0.1187 |
| VASP | r2scan+rvv10 (spin, charge -2) | 600 | Ag12Sr5Mn6I48 | 36.474 | 1 | −1629.83663 | 1.098 | 0.0306 |
| VASP | r2scan+rvv10 (spin, charge -2) | 600 | Ag12Sr5Mn6I48 | 36.474 | 1 | −1628.31608 | 1.510 | 0.7101 |
| VASP | r2scan+rvv10 (spin, charge -2) | 600 | Ag12Sr5Mn6I48 | 36.474 | 1 | −1628.65297 | 1.395 | 0.3201 |
| VASP | r2scan+rvv10 (spin, charge -2) | 600 | Ag12Sr5Mn6I48 | 36.474 | 1 | −1628.75659 | 1.281 | 0.1079 |
| VASP | r2scan+rvv10 (spin, charge -2) | 600 | Ag12Sr5Mn6I48 | 36.474 | 1 | −1628.78228 | 1.261 | 0.0617 |
| VASP | r2scan+rvv10 (spin, charge -2) | 600 | Ag12Sr5Mn6I48 | 36.474 | 1 | −1628.78900 | 1.252 | 0.0736 |
| VASP | r2scan+rvv10 (spin, charge -2) | 600 | Ag12Sr5Mn6I48 | 36.474 | 1 | −1628.44897 | 1.545 | 0.4629 |
| VASP | r2scan+rvv10 (spin, charge -2) | 600 | Ag12Sr5Mn6I48 | 36.474 | 1 | −1628.70384 | 1.381 | 0.1177 |
| VASP | r2scan+rvv10 (spin, charge -2) | 600 | Ag12Sr5Mn6I48 | 36.474 | 1 | −1628.73289 | 1.339 | 0.1018 |
| VASP | r2scan+rvv10 (spin, charge -2) | 600 | Ag12Sr5Mn6I48 | 36.474 | 1 | −1628.73575 | 1.339 | 0.1005 |
| VASP | r2scan+rvv10 (spin, charge -2) | 600 | Ag12Sr5Mn6I48 | 36.474 | 1 | −1628.26596 | 1.624 | 0.9376 |
| VASP | r2scan+rvv10 (spin, charge -2) | 600 | Ag12Sr5Mn6I48 | 36.474 | 1 | −1628.61323 | 1.434 | 0.2141 |
| VASP | r2scan+rvv10 (spin, charge -2) | 600 | Ag12Sr5Mn6I48 | 36.474 | 1 | −1628.67962 | 1.363 | 0.0730 |
| VASP | r2scan+rvv10 (spin, charge -2) | 600 | Ag12Sr5Mn6I48 | 36.474 | 1 | −1628.68900 | 1.358 | 0.0833 |
